# Local structure and the atoms' vibrations: In3Ag3N4O16, polymorph S5

The nominal charges in In3Ag3N4O16 are In +3, Ag +1, N +5 and O -2.

Local structure and the atoms' vibrations of polymorph S5: near contacts, from the learned potential's harmonic phonons
| Pair | Contacts in the primitive cell | Mean length (Å) | Static variance (Å²) | Thermal σ² at 20 K (Å²) | At 300 K | Range of lengths (Å) | Range of σ² at 300 K |
| --- | --- | --- | --- | --- | --- | --- | --- |
| N–O | 24 | 1.251 | 0.0006 | 0.0017 | 0.0018 | 1.212 to 1.293 | 0.0016 to 0.0021 |
| Ag–O | 32 | 2.523 | 0.0142 | 0.0071 | 0.0351 | 2.238 to 2.708 | 0.0074 to 0.0992 |
| In–O | 34 | 2.176 | 0.0189 | 0.0032 | 0.0075 | 2.041 to 2.618 | 0.0027 to 0.0390 |

The atoms' vibrations in S5, where β is the reduced partition function ratio for a nominal isotope one unit heavier than the element's mean mass
| Element | Kinetic energy at 300 K (meV) | Mean force constant (N/m) | 1000 ln β per mass unit at 300 K | At 600 K |
| --- | --- | --- | --- | --- |
| N | 94.81 | 944 | 144.43 | 47.39 |
| O | 59.14 | 339 | 46.33 | 13.90 |
| Ag | 39.32 | 47 | 0.19 | 0.05 |
| In | 41.74 | 285 | 0.99 | 0.26 |

Limits and warnings
The motion is harmonic, so the peaks are symmetric. These values have no error bar of their own.
For these phonons DFT's structure of S5 was relaxed afresh in the learned potential, which changed it by 1.0% in volume and up to 0.39 Å in an atom's place. The phonons are those of the result, which can differ from the search's structure too.
With the force constants interpolated between the supercell's own wave vectors, S5 has imaginary modes down to 0.73i THz, which are left out of any sum that meets them. At q = (1/2, 1/2, 1/2) in the conventional cell's reciprocal axes, interpolation gives 0.73i THz, and a supercell that holds that wave vector gives 0.69i THz. So the structure may distort when cold, and values that hang on the lowest modes are unsure.
In S5 47% of the rms force at 300 K isn't harmonic, so its values at that temperature and above are rough.
For Ag in S5 44% of the rms force isn't harmonic at 100 K, so that element's motion is rough from there.
No separate long-range electric term is added to the phonons, so the splitting of longitudinal from transverse optical modes is missing at Γ and rough near it.
The Ag–O shell has no clear end, as the next distance after 2.708 Å is 2.829 Å.
Neutrons are strongly absorbed by natural In, and that absorption is left out.

Wall time and hardware
The phonons, the pair distributions and the neutron spectra together, in the learned potential, for S5 (52 atoms in the cell): 117 s on one H100 and 20 CPU cores, both shared with up to five other calculations.
